# Local structure and the atoms' vibrations: AlAsXeO5, polymorph S6

The nominal charges in AlAsXeO5 are Al +3, As +5, Xe +2 and O -2.

Local structure and the atoms' vibrations of polymorph S6: near contacts, from the learned potential's harmonic phonons
| Pair | Contacts in the primitive cell | Mean length (Å) | Static variance (Å²) | Thermal σ² at 20 K (Å²) | At 300 K | Range of lengths (Å) | Range of σ² at 300 K |
| --- | --- | --- | --- | --- | --- | --- | --- |
| O–O | 2 | 1.208 | 0.0000 | 0.0013 | 0.0013 | 1.208 to 1.208 | 0.0013 to 0.0013 |
| Al–O | 16 | 1.737 | 0.0000 | 0.0021 | 0.0024 | 1.731 to 1.739 | 0.0023 to 0.0024 |
| As–O | 16 | 1.659 | 0.0000 | 0.0014 | 0.0015 | 1.658 to 1.661 | 0.0014 to 0.0015 |
| Xe–O from 3.80 Å | 24 | 3.814 | 0.0001 | 0.0124 | 0.1060 | 3.804 to 3.824 | 0.0727 to 0.1394 |
| Xe–O from 4.29 Å | 4 | 4.299 | 0.0001 | 0.0130 | 0.1025 | 4.287 to 4.311 | 0.0828 to 0.1222 |
| Al–Xe | 12 | 4.532 | 0.0001 | 0.0095 | 0.0967 | 4.523 to 4.542 | 0.0633 to 0.1300 |
| As–Xe | 12 | 4.517 | 0.0001 | 0.0087 | 0.0951 | 4.507 to 4.527 | 0.0621 to 0.1281 |
| Xe–Xe | 6 | 4.268 | 0.0000 | 0.0119 | 0.1357 | 4.267 to 4.268 | 0.1351 to 0.1359 |

The atoms' vibrations in S6, where β is the reduced partition function ratio for a nominal isotope one unit heavier than the element's mean mass
| Element | Kinetic energy at 300 K (meV) | Mean force constant (N/m) | 1000 ln β per mass unit at 300 K | At 600 K |
| --- | --- | --- | --- | --- |
| O | 60.10 | 368 | 48.52 | 14.88 |
| Al | 57.18 | 459 | 25.44 | 7.09 |
| As | 51.77 | 933 | 6.62 | 1.89 |
| Xe | 38.83 | 6 | 0.02 | 0.00 |

Limits and warnings
The motion is harmonic, so the peaks are symmetric. These values have no error bar of their own.
With the force constants interpolated between the supercell's own wave vectors, S6 has imaginary modes down to 0.34i THz, which are left out of any sum that meets them. At q = (0, 0, 1/2) in the conventional cell's reciprocal axes, interpolation gives 0.34i THz, and a supercell that holds that wave vector gives 0.19 THz. So that mode is an artefact of the interpolation. False softness tends to overstate the atoms' thermal motion, and makes other values that hang on the lowest modes less sure.
The potential has no spins, so magnetic order, its heat capacity and its coupling to the lattice are left out.
In S6 51% of the rms force at 300 K isn't harmonic, so its values at that temperature and above are rough.
For Xe in S6 44% of the rms force isn't harmonic at 100 K, so that element's motion is rough from there.
No separate long-range electric term is added to the phonons, so the splitting of longitudinal from transverse optical modes is missing at Γ and rough near it.
A shell ends at the widest gap in its distances that begins within 1.35 times the shortest. For loose contacts a small change of structure can move that end far, so their counts and means can't be compared between polymorphs. The Xe–O contacts stop at 4.311 Å, and the next is at 5.420 Å. The Al–Xe contacts stop at 4.542 Å, and the next is at 6.852 Å. The As–Xe contacts stop at 4.527 Å, and the next is at 6.041 Å. The Xe–Xe contacts stop at 4.268 Å, and the next is at 5.530 Å.

Wall time and hardware
The phonons, the pair distributions and the neutron spectra together, in the learned potential, for S6 (64 atoms in the cell): 42 s on one H100 and 20 CPU cores, both shared with up to five other calculations.
